# A comparison of methods: NaInAgHgO2 (part 2 of 2)

The nominal charges in NaInAgHgO2 are Na +1, In +1, Ag +1, Hg +1 and O -2.

VASP's OUTCAR for polymorph S1857, relaxed in r2SCAN+rVV10
  FREE ENERGIE OF THE ION-ELECTRON SYSTEM (eV)
  ---------------------------------------------------
  free  energy   TOTEN  =      -445.81886956 eV
  energy  without entropy=     -445.81437276  energy(sigma->0) =     -445.81662116
  in kB      -3.57766    -3.48808    -3.24647     0.00000     0.00000     0.30290
  external pressure =       -3.44 kB  Pullay stress =        0.00 kB
 VOLUME and BASIS-vectors are now :
 -----------------------------------------------------------------------------
  energy-cutoff  :      600.00
  volume of cell :      369.07
      direct lattice vectors                 reciprocal lattice vectors
    -0.000000000 -3.188704083  0.000000000     0.000000000 -0.313607025  0.000000000
    -6.477858094  0.000000000  0.258271814    -0.154686292  0.000000000 -0.007882594
     0.912364507 -0.000000000-17.904040294    -0.002231402  0.000000000 -0.055967024
  length of vectors
     3.188704083  6.483004691 17.927271623     0.313607025  0.154887005  0.056011489

VASP's OUTCAR for NaInO2, relaxed in r2SCAN+D3(BJ)
  FREE ENERGIE OF THE ION-ELECTRON SYSTEM (eV)
  ---------------------------------------------------
  free  energy   TOTEN  =       -46.20573885 eV
  energy  without entropy=      -46.20573885  energy(sigma->0) =      -46.20573885
 Edisp (eV)   -0.45747
  in kB      -1.96249    -1.96249    -1.92998     0.00000    -0.00000    -0.00000
  external pressure =       -1.95 kB  Pullay stress =        0.00 kB
 VOLUME and BASIS-vectors are now :
 -----------------------------------------------------------------------------
  energy-cutoff  :      600.00
  volume of cell :       48.62
      direct lattice vectors                 reciprocal lattice vectors
    -3.228270133  0.000000000  0.000000000    -0.309763421 -0.178841994  0.123745454
     1.614135066 -2.795763945 -0.000000000     0.000000000 -0.357683989  0.061872727
     1.614135066  0.931921315  5.387403279     0.000000000 -0.000000000  0.185618182
  length of vectors
     3.228270133  3.228270133  5.700703767     0.378484839  0.362995965  0.185618182

VASP's OUTCAR for NaInO2, relaxed in r2SCAN+D4
  FREE ENERGIE OF THE ION-ELECTRON SYSTEM (eV)
  ---------------------------------------------------
  free  energy   TOTEN  =       -46.02073727 eV
  energy  without entropy=      -46.02073727  energy(sigma->0) =      -46.02073727
  Edisp (eV):   -0.27033
  in kB      -2.03592    -2.03592    -1.83325     0.00000    -0.00000    -0.00000
  external pressure =       -1.97 kB  Pullay stress =        0.00 kB
 VOLUME and BASIS-vectors are now :
 -----------------------------------------------------------------------------
  energy-cutoff  :      600.00
  volume of cell :       48.92
      direct lattice vectors                 reciprocal lattice vectors
    -3.233327174 -0.000000000  0.000000000    -0.309278940 -0.178562279  0.123382563
     1.616663587 -2.800143472 -0.000000000     0.000000000 -0.357124558  0.061691282
     1.616663587  0.933381157  5.403248640     0.000000000 -0.000000000  0.185073845
  length of vectors
     3.233327174  3.233327174  5.716633398     0.377837540  0.362413802  0.185073845

VASP's OUTCAR for NaInO2, relaxed in r2SCAN+rVV10
  FREE ENERGIE OF THE ION-ELECTRON SYSTEM (eV)
  ---------------------------------------------------
  free  energy   TOTEN  =       -44.80814198 eV
  energy  without entropy=      -44.80814198  energy(sigma->0) =      -44.80814198
  in kB      -1.12977    -1.12977    -2.08436    -0.00000    -0.00000     0.00000
  external pressure =       -1.45 kB  Pullay stress =        0.00 kB
 VOLUME and BASIS-vectors are now :
 -----------------------------------------------------------------------------
  energy-cutoff  :      600.00
  volume of cell :       48.76
      direct lattice vectors                 reciprocal lattice vectors
    -3.230290263 -0.000000000 -0.000000000    -0.309569704 -0.178730152  0.123551506
     1.615145132 -2.797513430 -0.000000000     0.000000000 -0.357460304  0.061775753
     1.615145132  0.932504477  5.395860320     0.000000000 -0.000000000  0.185327258
  length of vectors
     3.230290263  3.230290263  5.709077595     0.378210052  0.362759028  0.185327258

VASP's OUTCAR for Ag5Hg3, relaxed in r2SCAN+D3(BJ)
  FREE ENERGIE OF THE ION-ELECTRON SYSTEM (eV)
  ---------------------------------------------------
  free  energy   TOTEN  =      -245.94602948 eV
  energy  without entropy=     -245.93559896  energy(sigma->0) =     -245.94081422
 Edisp (eV)   -2.09013
  in kB      -8.94215    -3.55208    -9.96952    -0.00000     0.00000     0.00000
  external pressure =       -7.49 kB  Pullay stress =        0.00 kB
 VOLUME and BASIS-vectors are now :
 -----------------------------------------------------------------------------
  energy-cutoff  :      600.00
  volume of cell :      147.76
      direct lattice vectors                 reciprocal lattice vectors
     0.000000000  0.000000000  4.244835701    -0.000000000  0.000000000  0.235580378
     4.173043739 -4.170747047  0.000000000     0.119816621 -0.119882600  0.000000000
     4.173043739  4.170747047  0.000000000     0.119816621  0.119882600 -0.000000000
  length of vectors
     4.244835701  5.899951269  5.899951269     0.235580378  0.169492951  0.169492951

VASP's OUTCAR for Ag5Hg3, relaxed in r2SCAN+D4
  FREE ENERGIE OF THE ION-ELECTRON SYSTEM (eV)
  ---------------------------------------------------
  free  energy   TOTEN  =      -245.37570661 eV
  energy  without entropy=     -245.36520234  energy(sigma->0) =     -245.37045448
  Edisp (eV):   -1.50650
  in kB      -7.58447    -2.29722    -8.75701     0.00000     0.00000     0.00000
  external pressure =       -6.21 kB  Pullay stress =        0.00 kB
 VOLUME and BASIS-vectors are now :
 -----------------------------------------------------------------------------
  energy-cutoff  :      600.00
  volume of cell :      148.88
      direct lattice vectors                 reciprocal lattice vectors
     0.000000000  0.000000000  4.259286641     0.000000000  0.000000000  0.234781099
     4.181318252 -4.179857505  0.000000000     0.119579513 -0.119621303  0.000000000
     4.181318252  4.179857505  0.000000000     0.119579513  0.119621303  0.000000000
  length of vectors
     4.259286641  5.912244167  5.912244167     0.234781099  0.169140521  0.169140521

VASP's OUTCAR for Ag5Hg3, relaxed in r2SCAN+rVV10
  FREE ENERGIE OF THE ION-ELECTRON SYSTEM (eV)
  ---------------------------------------------------
  free  energy   TOTEN  =      -239.74716835 eV
  energy  without entropy=     -239.73674356  energy(sigma->0) =     -239.74195595
  in kB      -7.61645    -2.61993    -9.28193     0.00000     0.00000     0.00000
  external pressure =       -6.51 kB  Pullay stress =        0.00 kB
 VOLUME and BASIS-vectors are now :
 -----------------------------------------------------------------------------
  energy-cutoff  :      600.00
  volume of cell :      148.08
      direct lattice vectors                 reciprocal lattice vectors
     0.000000000  0.000000000  4.251895511    -0.000000000  0.000000000  0.235189223
     4.169976106 -4.175778557  0.000000000     0.119904764 -0.119738150  0.000000000
     4.169976106  4.175778557  0.000000000     0.119904764  0.119738150 -0.000000000
  length of vectors
     4.251895511  5.901341143  5.901341143     0.235189223  0.169453170  0.169453170

VASP's OUTCAR for Ag5Hg8 (I-43m), relaxed in r2SCAN+D3(BJ)
  FREE ENERGIE OF THE ION-ELECTRON SYSTEM (eV)
  ---------------------------------------------------
  free  energy   TOTEN  =      -986.07743602 eV
  energy  without entropy=     -986.05194698  energy(sigma->0) =     -986.06469150
 Edisp (eV)   -6.34479
  in kB      -3.10704    -3.10704    -3.10704     0.00000    -0.00000     0.00000
  external pressure =       -3.11 kB  Pullay stress =        0.00 kB
 VOLUME and BASIS-vectors are now :
 -----------------------------------------------------------------------------
  energy-cutoff  :      600.00
  volume of cell :      519.21
      direct lattice vectors                 reciprocal lattice vectors
    -5.063243747  5.063243747  5.063243747    -0.000000000  0.098750924  0.098750924
     5.063243747 -5.063243747  5.063243747     0.098750924  0.000000000  0.098750924
     5.063243747  5.063243747 -5.063243747     0.098750924  0.098750924  0.000000000
  length of vectors
     8.769795420  8.769795420  8.769795420     0.139654896  0.139654896  0.139654896

VASP's OUTCAR for Ag5Hg8 (I-43m), relaxed in r2SCAN+D4
  FREE ENERGIE OF THE ION-ELECTRON SYSTEM (eV)
  ---------------------------------------------------
  free  energy   TOTEN  =      -984.39082128 eV
  energy  without entropy=     -984.36503916  energy(sigma->0) =     -984.37793022
  Edisp (eV):   -4.60016
  in kB      -3.61202    -3.61202    -3.61202     0.00000    -0.00000    -0.00000
  external pressure =       -3.61 kB  Pullay stress =        0.00 kB
 VOLUME and BASIS-vectors are now :
 -----------------------------------------------------------------------------
  energy-cutoff  :      600.00
  volume of cell :      524.61
      direct lattice vectors                 reciprocal lattice vectors
    -5.080718674  5.080718674  5.080718674    -0.000000000  0.098411274  0.098411274
     5.080718674 -5.080718674  5.080718674     0.098411274 -0.000000000  0.098411274
     5.080718674  5.080718674 -5.080718674     0.098411274  0.098411274 -0.000000000
  length of vectors
     8.800062882  8.800062882  8.800062882     0.139174559  0.139174559  0.139174559

VASP's OUTCAR for Ag5Hg8 (I-43m), relaxed in r2SCAN+rVV10
  FREE ENERGIE OF THE ION-ELECTRON SYSTEM (eV)
  ---------------------------------------------------
  free  energy   TOTEN  =      -965.99032186 eV
  energy  without entropy=     -965.96471594  energy(sigma->0) =     -965.97751890
  in kB      -4.13546    -4.13546    -4.13546    -0.00000     0.00000     0.00000
  external pressure =       -4.14 kB  Pullay stress =        0.00 kB
 VOLUME and BASIS-vectors are now :
 -----------------------------------------------------------------------------
  energy-cutoff  :      600.00
  volume of cell :      520.39
      direct lattice vectors                 reciprocal lattice vectors
    -5.067070905  5.067070905  5.067070905     0.000000000  0.098676338  0.098676338
     5.067070905 -5.067070905  5.067070905     0.098676338  0.000000000  0.098676338
     5.067070905  5.067070905 -5.067070905     0.098676338  0.098676338  0.000000000
  length of vectors
     8.776424253  8.776424253  8.776424253     0.139549415  0.139549415  0.139549415

VASP's OUTCAR for Ag5Hg8 (I23), relaxed in r2SCAN+D3(BJ)
  FREE ENERGIE OF THE ION-ELECTRON SYSTEM (eV)
  ---------------------------------------------------
  free  energy   TOTEN  =      -986.17085568 eV
  energy  without entropy=     -986.14140403  energy(sigma->0) =     -986.15612986
 Edisp (eV)   -6.33409
  in kB      -2.61201    -2.61201    -2.61201    -0.00000     0.00000    -0.00000
  external pressure =       -2.61 kB  Pullay stress =        0.00 kB
 VOLUME and BASIS-vectors are now :
 -----------------------------------------------------------------------------
  energy-cutoff  :      600.00
  volume of cell :      520.05
      direct lattice vectors                 reciprocal lattice vectors
    -5.065949695  5.065949695  5.065949695     0.000000000  0.098698177  0.098698177
     5.065949695 -5.065949695  5.065949695     0.098698177  0.000000000  0.098698177
     5.065949695  5.065949695 -5.065949695     0.098698177  0.098698177  0.000000000
  length of vectors
     8.774482260  8.774482260  8.774482260     0.139580301  0.139580301  0.139580301

VASP's OUTCAR for Ag5Hg8 (I23), relaxed in r2SCAN+D4
  FREE ENERGIE OF THE ION-ELECTRON SYSTEM (eV)
  ---------------------------------------------------
  free  energy   TOTEN  =      -984.49042580 eV
  energy  without entropy=     -984.45994998  energy(sigma->0) =     -984.47518789
  Edisp (eV):   -4.59049
  in kB      -3.44783    -3.44783    -3.44783    -0.00000     0.00000     0.00000
  external pressure =       -3.45 kB  Pullay stress =        0.00 kB
 VOLUME and BASIS-vectors are now :
 -----------------------------------------------------------------------------
  energy-cutoff  :      600.00
  volume of cell :      525.70
      direct lattice vectors                 reciprocal lattice vectors
    -5.084254753  5.084254753  5.084254753     0.000000000  0.098342830  0.098342830
     5.084254753 -5.084254753  5.084254753     0.098342830  0.000000000  0.098342830
     5.084254753  5.084254753 -5.084254753     0.098342830  0.098342830  0.000000000
  length of vectors
     8.806187550  8.806187550  8.806187550     0.139077764  0.139077764  0.139077764

VASP's OUTCAR for Ag5Hg8 (I23), relaxed in r2SCAN+rVV10
  FREE ENERGIE OF THE ION-ELECTRON SYSTEM (eV)
  ---------------------------------------------------
  free  energy   TOTEN  =      -966.08345075 eV
  energy  without entropy=     -966.05411972  energy(sigma->0) =     -966.06878524
  in kB      -3.55327    -3.55327    -3.55327    -0.00000     0.00000     0.00000
  external pressure =       -3.55 kB  Pullay stress =        0.00 kB
 VOLUME and BASIS-vectors are now :
 -----------------------------------------------------------------------------
  energy-cutoff  :      600.00
  volume of cell :      521.15
      direct lattice vectors                 reciprocal lattice vectors
    -5.069514965  5.069514965  5.069514965     0.000000000  0.098628765  0.098628765
     5.069514965 -5.069514965  5.069514965     0.098628765  0.000000000  0.098628765
     5.069514965  5.069514965 -5.069514965     0.098628765  0.098628765  0.000000000
  length of vectors
     8.780657489  8.780657489  8.780657489     0.139482137  0.139482137  0.139482137

VASP's OUTCAR for Ag7Hg3, relaxed in r2SCAN+D3(BJ)
  FREE ENERGIE OF THE ION-ELECTRON SYSTEM (eV)
  ---------------------------------------------------
  free  energy   TOTEN  =      -285.16372147 eV
  energy  without entropy=     -285.15113894  energy(sigma->0) =     -285.15743021
 Edisp (eV)   -2.66134
  in kB      -4.37250    -6.83126   -10.99173     0.00000    -0.00000     1.10545
  external pressure =       -7.40 kB  Pullay stress =        0.00 kB
 VOLUME and BASIS-vectors are now :
 -----------------------------------------------------------------------------
  energy-cutoff  :      600.00
  volume of cell :      180.81
      direct lattice vectors                 reciprocal lattice vectors
     0.000000000  4.213614306  0.000000000     0.066721072  0.237325946  0.014298575
    -1.227154851  0.000000000  5.726240852    -0.000459929 -0.000000000  0.174536074
     7.489654815 -2.106807153  0.019736396     0.133442144 -0.000000000  0.028597151
  length of vectors
     4.213614306  5.856256767  7.780357007     0.246940793  0.174536680  0.136471985

VASP's OUTCAR for Ag7Hg3, relaxed in r2SCAN+D4
  FREE ENERGIE OF THE ION-ELECTRON SYSTEM (eV)
  ---------------------------------------------------
  free  energy   TOTEN  =      -284.43080290 eV
  energy  without entropy=     -284.41830603  energy(sigma->0) =     -284.42455447
  Edisp (eV):   -1.90929
  in kB      -4.05342    -6.24466   -10.38901     0.00000    -0.00000     1.20968
  external pressure =       -6.90 kB  Pullay stress =        0.00 kB
 VOLUME and BASIS-vectors are now :
 -----------------------------------------------------------------------------
  energy-cutoff  :      600.00
  volume of cell :      182.33
      direct lattice vectors                 reciprocal lattice vectors
     0.000000000  4.225585391  0.000000000     0.066530487  0.236653601  0.014292894
    -1.233458014  0.000000000  5.741493727    -0.000377854 -0.000000000  0.174089528
     7.511848878 -2.112792695  0.016304156     0.133060975 -0.000000000  0.028585789
  length of vectors
     4.225585391  5.872492562  7.803334695     0.246242806  0.174089938  0.136096915

VASP's OUTCAR for Ag7Hg3, relaxed in r2SCAN+rVV10
  FREE ENERGIE OF THE ION-ELECTRON SYSTEM (eV)
  ---------------------------------------------------
  free  energy   TOTEN  =      -277.40252875 eV
  energy  without entropy=     -277.38998759  energy(sigma->0) =     -277.39625817
  in kB      -5.01475    -6.22699   -11.34311     0.00000    -0.00000     1.62694
  external pressure =       -7.53 kB  Pullay stress =        0.00 kB
 VOLUME and BASIS-vectors are now :
 -----------------------------------------------------------------------------
  energy-cutoff  :      600.00
  volume of cell :      181.50
      direct lattice vectors                 reciprocal lattice vectors
     0.000000000  4.209344078  0.000000000     0.066608720  0.237566704  0.014192106
    -1.223887211  0.000000000  5.744148128     0.000673013 -0.000000000  0.174233615
     7.512707786 -2.104672039 -0.029019355     0.133217439 -0.000000000  0.028384212
  length of vectors
     4.209344078  5.873085869  7.802003896     0.247135745  0.174234914  0.136207744

VASP's OUTCAR for Hg, relaxed in r2SCAN+D3(BJ)
  FREE ENERGIE OF THE ION-ELECTRON SYSTEM (eV)
  ---------------------------------------------------
  free  energy   TOTEN  =       -49.46696151 eV
  energy  without entropy=      -49.46541609  energy(sigma->0) =      -49.46618880
 Edisp (eV)   -0.19231
  in kB       7.72036     1.60263    -0.44686     0.00000     0.00000     0.92889
  external pressure =        2.96 kB  Pullay stress =        0.00 kB
 VOLUME and BASIS-vectors are now :
 -----------------------------------------------------------------------------
  energy-cutoff  :      600.00
  volume of cell :       25.68
      direct lattice vectors                 reciprocal lattice vectors
    -0.338002488  0.000000000  2.964225314    -0.037461835 -0.000000000  0.333084601
     2.349770005 -1.820209962  0.264277294     0.210092435 -0.274693585  0.023956265
     2.349770005  1.820209962  0.264277294     0.210092435  0.274693585  0.023956265
  length of vectors
     2.983433826  2.984028464  2.984028464     0.335184637  0.346654439  0.346654439

VASP's OUTCAR for Hg, relaxed in r2SCAN+D4
  FREE ENERGIE OF THE ION-ELECTRON SYSTEM (eV)
  ---------------------------------------------------
  free  energy   TOTEN  =       -49.41805359 eV
  energy  without entropy=      -49.41679011  energy(sigma->0) =      -49.41742185
  Edisp (eV):   -0.14072
  in kB       8.08189     1.85201    -0.38080    -0.00000    -0.00000     0.93633
  external pressure =        3.18 kB  Pullay stress =        0.00 kB
 VOLUME and BASIS-vectors are now :
 -----------------------------------------------------------------------------
  energy-cutoff  :      600.00
  volume of cell :       25.98
      direct lattice vectors                 reciprocal lattice vectors
    -0.333865122  0.000000000  2.970357435    -0.038033569 -0.000000000  0.332384886
     2.357285550 -1.831829808  0.269735436     0.209415002 -0.272951121  0.023538031
     2.357285550  1.831829808  0.269735436     0.209415002  0.272951121  0.023538031
  length of vectors
     2.989061593  2.997524447  2.997524447     0.334553830  0.344834738  0.344834738

VASP's OUTCAR for Hg, relaxed in r2SCAN+rVV10
  FREE ENERGIE OF THE ION-ELECTRON SYSTEM (eV)
  ---------------------------------------------------
  free  energy   TOTEN  =      -146.06533120 eV
  energy  without entropy=     -146.06092479  energy(sigma->0) =     -146.06312800
  in kB      -3.04720    -3.58074     5.29700     0.89784    -0.54040    -0.64097
  external pressure =       -0.44 kB  Pullay stress =        0.00 kB
 VOLUME and BASIS-vectors are now :
 -----------------------------------------------------------------------------
  energy-cutoff  :      600.00
  volume of cell :       75.87
      direct lattice vectors                 reciprocal lattice vectors
     3.066490374  0.028750379  0.218739559     0.330932241 -0.113274116 -0.052774440
     1.026765218  2.886819758  0.242309703     0.000210925  0.350441313 -0.049017752
     1.824543585  1.229961579  8.801182741    -0.008230608 -0.006832923  0.116282250
  length of vectors
     3.074416497  3.073546668  9.072077073     0.353740463  0.353852933  0.116773257

VASP's OUTCAR for Ag3Hg, relaxed in r2SCAN+D3(BJ)
  FREE ENERGIE OF THE ION-ELECTRON SYSTEM (eV)
  ---------------------------------------------------
  free  energy   TOTEN  =      -108.10578248 eV
  energy  without entropy=     -108.09870838  energy(sigma->0) =     -108.10224543
 Edisp (eV)   -1.07974
  in kB      -6.74183    -6.74183    -6.74183     0.00000     0.00000    -0.00000
  external pressure =       -6.74 kB  Pullay stress =        0.00 kB
 VOLUME and BASIS-vectors are now :
 -----------------------------------------------------------------------------
  energy-cutoff  :      600.00
  volume of cell :       71.18
      direct lattice vectors                 reciprocal lattice vectors
     4.144390676  0.000000000  0.000000000     0.241289994  0.000000000  0.000000000
     0.000000000  4.144390676  0.000000000     0.000000000  0.241289994  0.000000000
     0.000000000  0.000000000  4.144390676     0.000000000  0.000000000  0.241289994
  length of vectors
     4.144390676  4.144390676  4.144390676     0.241289994  0.241289994  0.241289994

VASP's OUTCAR for Ag3Hg, relaxed in r2SCAN+D4
  FREE ENERGIE OF THE ION-ELECTRON SYSTEM (eV)
  ---------------------------------------------------
  free  energy   TOTEN  =      -107.80676311 eV
  energy  without entropy=     -107.79972818  energy(sigma->0) =     -107.80324565
  Edisp (eV):   -0.77227
  in kB      -6.25515    -6.25515    -6.25515    -0.00000     0.00000    -0.00000
  external pressure =       -6.26 kB  Pullay stress =        0.00 kB
 VOLUME and BASIS-vectors are now :
 -----------------------------------------------------------------------------
  energy-cutoff  :      600.00
  volume of cell :       71.78
      direct lattice vectors                 reciprocal lattice vectors
     4.155982082 -0.000000000  0.000000000     0.240617014  0.000000000  0.000000000
     0.000000000  4.155982082  0.000000000     0.000000000  0.240617014 -0.000000000
     0.000000000  0.000000000  4.155982082    -0.000000000  0.000000000  0.240617014
  length of vectors
     4.155982082  4.155982082  4.155982082     0.240617014  0.240617014  0.240617014

VASP's OUTCAR for Ag3Hg, relaxed in r2SCAN+rVV10
  FREE ENERGIE OF THE ION-ELECTRON SYSTEM (eV)
  ---------------------------------------------------
  free  energy   TOTEN  =      -104.99821858 eV
  energy  without entropy=     -104.99112323  energy(sigma->0) =     -104.99467091
  in kB      -5.53286    -5.53286    -5.53286     0.00000     0.00000     0.00000
  external pressure =       -5.53 kB  Pullay stress =        0.00 kB
 VOLUME and BASIS-vectors are now :
 -----------------------------------------------------------------------------
  energy-cutoff  :      600.00
  volume of cell :       71.39
      direct lattice vectors                 reciprocal lattice vectors
     4.148381647 -0.000000000  0.000000000     0.241057859  0.000000000  0.000000000
     0.000000000  4.148381647  0.000000000     0.000000000  0.241057859 -0.000000000
     0.000000000  0.000000000  4.148381647    -0.000000000  0.000000000  0.241057859
  length of vectors
     4.148381647  4.148381647  4.148381647     0.241057859  0.241057859  0.241057859

VASP's OUTCAR for Hg gas, relaxed in r2SCAN+D3(BJ)
  FREE ENERGIE OF THE ION-ELECTRON SYSTEM (eV)
  ---------------------------------------------------
  free  energy   TOTEN  =       -48.82505661 eV
  energy  without entropy=      -48.82505661  energy(sigma->0) =      -48.82505661
 Edisp (eV)   -0.00050
  in kB      -0.02302    -0.02261    -0.02201     0.00000     0.00000     0.00000
  external pressure =       -0.02 kB  Pullay stress =        0.00 kB
 VOLUME and BASIS-vectors are now :
 -----------------------------------------------------------------------------
  energy-cutoff  :      600.00
  volume of cell :     1441.88
      direct lattice vectors                 reciprocal lattice vectors
    11.000000000  0.000000000  0.000000000     0.090909091  0.000000000  0.000000000
     0.000000000 11.300000000  0.000000000     0.000000000  0.088495575  0.000000000
     0.000000000  0.000000000 11.600000000     0.000000000  0.000000000  0.086206897
  length of vectors
    11.000000000 11.300000000 11.600000000     0.090909091  0.088495575  0.086206897

VASP's OUTCAR for Hg gas, relaxed in r2SCAN+D4
  FREE ENERGIE OF THE ION-ELECTRON SYSTEM (eV)
  ---------------------------------------------------
  free  energy   TOTEN  =       -48.82503536 eV
  energy  without entropy=      -48.82503536  energy(sigma->0) =      -48.82503536
  Edisp (eV):   -0.00047
  in kB      -0.02295    -0.02255    -0.02196     0.00000     0.00000     0.00000
  external pressure =       -0.02 kB  Pullay stress =        0.00 kB
 VOLUME and BASIS-vectors are now :
 -----------------------------------------------------------------------------
  energy-cutoff  :      600.00
  volume of cell :     1441.88
      direct lattice vectors                 reciprocal lattice vectors
    11.000000000  0.000000000  0.000000000     0.090909091  0.000000000  0.000000000
     0.000000000 11.300000000  0.000000000     0.000000000  0.088495575  0.000000000
     0.000000000  0.000000000 11.600000000     0.000000000  0.000000000  0.086206897
  length of vectors
    11.000000000 11.300000000 11.600000000     0.090909091  0.088495575  0.086206897

VASP's OUTCAR for Hg gas, relaxed in r2SCAN+rVV10
  FREE ENERGIE OF THE ION-ELECTRON SYSTEM (eV)
  ---------------------------------------------------
  free  energy   TOTEN  =       -47.96823163 eV
  energy  without entropy=      -47.96823163  energy(sigma->0) =      -47.96823163
  in kB      -0.02074    -0.02054    -0.02019    -0.00000     0.00000     0.00000
  external pressure =       -0.02 kB  Pullay stress =        0.00 kB
 VOLUME and BASIS-vectors are now :
 -----------------------------------------------------------------------------
  energy-cutoff  :      600.00
  volume of cell :     1441.88
      direct lattice vectors                 reciprocal lattice vectors
    11.000000000  0.000000000  0.000000000     0.090909091  0.000000000  0.000000000
     0.000000000 11.300000000  0.000000000     0.000000000  0.088495575  0.000000000
     0.000000000  0.000000000 11.600000000     0.000000000  0.000000000  0.086206897
  length of vectors
    11.000000000 11.300000000 11.600000000     0.090909091  0.088495575  0.086206897

VASP's OUTCAR for Ag, relaxed in r2SCAN+D3(BJ)
  FREE ENERGIE OF THE ION-ELECTRON SYSTEM (eV)
  ---------------------------------------------------
  free  energy   TOTEN  =       -19.54610202 eV
  energy  without entropy=      -19.54454098  energy(sigma->0) =      -19.54532150
 Edisp (eV)   -0.28274
  in kB      -8.78462    -8.78462    -8.78462    -0.00000     0.00000     0.00000
  external pressure =       -8.78 kB  Pullay stress =        0.00 kB
 VOLUME and BASIS-vectors are now :
 -----------------------------------------------------------------------------
  energy-cutoff  :      600.00
  volume of cell :       16.85
      direct lattice vectors                 reciprocal lattice vectors
     0.000000000  2.034704187  2.034704187    -0.245735967  0.245735967  0.245735967
     2.034704187 -0.000000000  2.034704187     0.245735967 -0.245735967  0.245735967
     2.034704187  2.034704187 -0.000000000     0.245735967  0.245735967 -0.245735967
  length of vectors
     2.877506257  2.877506257  2.877506257     0.425627179  0.425627179  0.425627179

VASP's OUTCAR for Ag, relaxed in r2SCAN+D4
  FREE ENERGIE OF THE ION-ELECTRON SYSTEM (eV)
  ---------------------------------------------------
  free  energy   TOTEN  =       -19.46258948 eV
  energy  without entropy=      -19.46094639  energy(sigma->0) =      -19.46176793
  Edisp (eV):   -0.19684
  in kB      -8.57983    -8.57983    -8.57983     0.00000    -0.00000     0.00000
  external pressure =       -8.58 kB  Pullay stress =        0.00 kB
 VOLUME and BASIS-vectors are now :
 -----------------------------------------------------------------------------
  energy-cutoff  :      600.00
  volume of cell :       17.01
      direct lattice vectors                 reciprocal lattice vectors
     0.000000000  2.041269701  2.041269701    -0.244945584  0.244945584  0.244945584
     2.041269701 -0.000000000  2.041269701     0.244945584 -0.244945584  0.244945584
     2.041269701  2.041269701 -0.000000000     0.244945584  0.244945584 -0.244945584
  length of vectors
     2.886791296  2.886791296  2.886791296     0.424258197  0.424258197  0.424258197

VASP's OUTCAR for Ag, relaxed in r2SCAN+rVV10
  FREE ENERGIE OF THE ION-ELECTRON SYSTEM (eV)
  ---------------------------------------------------
  free  energy   TOTEN  =       -18.76404651 eV
  energy  without entropy=      -18.76248363  energy(sigma->0) =      -18.76326507
  in kB      -8.49216    -8.49216    -8.49216    -0.00000    -0.00000     0.00000
  external pressure =       -8.49 kB  Pullay stress =        0.00 kB
 VOLUME and BASIS-vectors are now :
 -----------------------------------------------------------------------------
  energy-cutoff  :      600.00
  volume of cell :       16.93
      direct lattice vectors                 reciprocal lattice vectors
    -0.000000000  2.038219312  2.038219312    -0.245312169  0.245312169  0.245312169
     2.038219312  0.000000000  2.038219312     0.245312169 -0.245312169  0.245312169
     2.038219312  2.038219312 -0.000000000     0.245312169  0.245312169 -0.245312169
  length of vectors
     2.882477394  2.882477394  2.882477394     0.424893140  0.424893140  0.424893140
